# Inelastic neutron scattering: NaB4SbF16, polymorph F2

The nominal charges in NaB4SbF16 are Na +1, B +3, Sb +3 and F -1.

Inelastic neutron scattering of polymorph F2: peaks of a powder's coherent one-phonon spectrum at 20 K, from the learned potential's phonons, averaged over Q from 2 to 10 1/Å
Polymorph F2's values are those of ordering F2-1 (P1, 44 atoms) alone. It stands for 100% of the weight at 300 K, which is its own and that of any other orderings that weren't calculated and are assigned to it. It is periodic, so disorder among the sites isn't included.
A peak is a bin, 1.29 meV wide, that stands over three combined standard errors above the dip between it and any higher one. The search starts after the first bin that lies wholly above 0.1 THz, and at most the ten highest are listed.
| Energy (meV) | THz | S (fm² per meV and atom) | Standard error of S over ten batches of directions |
| --- | --- | --- | --- |
| 4.5 | 1.09 | 0.3677 | ±0.0028 |
| 13.6 | 3.28 | 0.1714 | ±0.0017 |
| 22.6 | 5.46 | 0.0417 | ±0.0006 |
| 26.5 | 6.40 | 0.0418 | ±0.0005 |
| 29.0 | 7.02 | 0.0332 | ±0.0004 |
| 34.2 | 8.27 | 0.0563 | ±0.0010 |
| 43.2 | 10.46 | 0.0235 | ±0.0003 |
| 45.8 | 11.08 | 0.0383 | ±0.0006 |
| 58.7 | 14.20 | 0.0335 | ±0.0003 |
| 65.2 | 15.76 | 0.0306 | ±0.0005 |

Limits and warnings
The bars cover the sampling alone. Incoherent scattering, absorption, scattering by several phonons and the modes' widths are left out, as is which Q and E an instrument can reach.
With the force constants interpolated between the supercell's own wave vectors, F2 has imaginary modes down to 0.40i THz, which are left out of any sum that meets them. At q = (1/21, −2/21, 1/7) in the conventional cell's reciprocal axes, interpolation gives 0.40i THz, and a supercell that holds that wave vector gives 0.31 THz. So that mode is an artefact of the interpolation. False softness tends to overstate the atoms' thermal motion, and makes other values that hang on the lowest modes less sure.
In F2 53% of the rms force at 300 K isn't harmonic, so its values at that temperature and above are rough.
No separate long-range electric term is added to the phonons, so the splitting of longitudinal from transverse optical modes is missing at Γ and rough near it.
Neutrons are strongly absorbed by natural B, and that absorption is left out.

Wall time and hardware
The phonons, the pair distributions and the neutron spectra together, in the learned potential, for F2 (44 atoms in the cell): 61 s on one H100 and 20 CPU cores, both shared with up to five other calculations.
